# Phonons of MgO in DFT: BaMgZnCd2O5

Calculated with VASP (r²SCAN+rVV10) and phonopy.

## The displacements

| Run | Atom | Displacement (Å) | Energy above the undisplaced cell (meV) | Restoring force over displacement (eV/Å²) | Electronic steps |
| --- | --- | --- | --- | --- | --- |
| 1 | O 1 | 0.0000 0.0141 0.0141 | 2.54 | 12.865 | 9 |
| 2 | Mg 28 | 0.0000 0.0141 0.0141 | 2.44 | 12.419 | 9 |
| 3 | O 1 | 0.0000 −0.0141 −0.0141 | 2.54 | 12.865 | 9 |
| 4 | Mg 28 | 0.0000 −0.0141 −0.0141 | 2.44 | 12.419 | 9 |

## The run that the report quotes

```
DAV:   3    -0.429139675413E+03    0.13664E-01   -0.59749E-02  3960   0.709E-01    0.602E-01
DAV:   4    -0.429147035145E+03   -0.73597E-02   -0.74389E-02  3992   0.159E+00    0.685E-01
DAV:   5    -0.429137107024E+03    0.99281E-02   -0.44062E-02  3984   0.105E+00    0.599E-02
DAV:   6    -0.429137059396E+03    0.47628E-04   -0.91319E-04  3400   0.155E-01    0.265E-02
DAV:   7    -0.429137041621E+03    0.17775E-04   -0.28305E-05  3920   0.324E-02    0.109E-02
DAV:   8    -0.429137039570E+03    0.20517E-05   -0.26106E-06  2384   0.964E-03    0.556E-03
DAV:   9    -0.429137038589E+03    0.98062E-06   -0.15140E-06  2016   0.548E-03
   1 F= -.42913704E+03 E0= -.42913704E+03  d E =-.222480E-23
```

```
  FREE ENERGIE OF THE ION-ELECTRON SYSTEM (eV)
  ---------------------------------------------------
  free  energy   TOTEN  =      -429.13703859 eV

  energy  without entropy=     -429.13703859  energy(sigma->0) =     -429.13703859
 POSITION                                       TOTAL-FORCE (eV/Angst)
 -----------------------------------------------------------------------------------
      2.09348      2.10762      2.10762        -0.000000     -0.181944     -0.181944
      2.09348      4.18696      4.18696        -0.000000      0.030779      0.030779
      2.09348      6.28043      6.28043        -0.000000      0.029987      0.029987
      4.18696      2.09348      4.18696         0.017996     -0.005492      0.012434
      4.18696      4.18696      6.28043         0.000043      0.002688      0.002733
      4.18696      6.28043      8.37391        -0.017875      0.012428     -0.005344
      6.28043      2.09348      6.28043         0.017875     -0.005344      0.012428
      6.28043      4.18696      8.37391        -0.017996      0.012434     -0.005492
      6.28043      6.28043     10.46739        -0.000043      0.002733      0.002688
      4.18696      4.18696      2.09348         0.017996      0.012434     -0.005492
      4.18696      6.28043      4.18696         0.000043      0.002733      0.002688
      4.18696      8.37391      6.28043        -0.017875     -0.005344      0.012428
      6.28043      4.18696      4.18696         0.002374      0.000364      0.000364
      6.28043      6.28043      6.28043        -0.002338      0.000346      0.000346
      6.28043      8.37391      8.37391        -0.000025     -0.000860     -0.000860
      8.37391      4.18696      6.28043        -0.000000     -0.005619     -0.005392
      8.37391      6.28043      8.37391        -0.000000      0.004769     -0.000883
      8.37391      8.37391     10.46739        -0.000000     -0.000832      0.004754
      6.28043      6.28043      2.09348         0.017875      0.012428     -0.005344
      6.28043      8.37391      4.18696        -0.017996     -0.005492      0.012434
      6.28043     10.46739      6.28043        -0.000043      0.002688      0.002733
      8.37391      6.28043      4.18696        -0.000000     -0.005392     -0.005619
      8.37391      8.37391      6.28043        -0.000000     -0.000883      0.004769
      8.37391     10.46739      8.37391        -0.000000      0.004754     -0.000832
     10.46739      6.28043      6.28043         0.002338      0.000346      0.000346
     10.46739      8.37391      8.37391         0.000025     -0.000860     -0.000860
     10.46739     10.46739     10.46739        -0.002374      0.000364      0.000364
      4.18696      4.18696      4.18696        -0.009375     -0.005359     -0.005359
      4.18696      6.28043      6.28043         0.009189     -0.005374     -0.005374
      4.18696      2.09348      2.09348        -0.000100      0.020030      0.020030
      6.28043      4.18696      6.28043        -0.000059      0.003919      0.003906
      6.28043      6.28043      8.37391         0.005243     -0.003811     -0.000006
      6.28043      2.09348      4.18696        -0.005208     -0.000049     -0.003821
      2.09348      4.18696      2.09348        -0.000000      0.024459      0.019983
      2.09348      6.28043      4.18696        -0.000000     -0.009109     -0.008981
      2.09348      2.09348      0.00000        -0.000000      0.020054      0.020617
      6.28043      6.28043      4.18696        -0.000059      0.003906      0.003919
      6.28043      8.37391      6.28043         0.005243     -0.000006     -0.003811
      6.28043      4.18696      2.09348        -0.005208     -0.003821     -0.000049
      8.37391      6.28043      6.28043        -0.000000      0.001459      0.001459
      8.37391      8.37391      8.37391        -0.000000     -0.002925     -0.002925
      8.37391      4.18696      4.18696        -0.000000      0.001360      0.001360
      4.18696      6.28043      2.09348        -0.005243     -0.003811     -0.000006
      4.18696      8.37391      4.18696         0.005208     -0.000049     -0.003821
      4.18696      4.18696      0.00000         0.000059      0.003919      0.003906
      2.09348      2.09348      4.18696        -0.000000      0.019983      0.024459
      2.09348      4.18696      6.28043        -0.000000     -0.008981     -0.009109
      2.09348      0.00000      2.09348        -0.000000      0.020617      0.020054
      4.18696      2.09348      6.28043        -0.005243     -0.000006     -0.003811
      4.18696      4.18696      8.37391         0.005208     -0.003821     -0.000049
      4.18696      0.00000      4.18696         0.000059      0.003906      0.003919
      0.00000      2.09348      2.09348         0.000100      0.020030      0.020030
      0.00000      4.18696      4.18696         0.009375     -0.005359     -0.005359
      0.00000      0.00000      0.00000        -0.009189     -0.005374     -0.005374
 -----------------------------------------------------------------------------------
    total drift:                                0.000000      0.002654      0.002653
```

## Frequencies at the wave vectors that the supercell holds, in THz

(0.333, 0.333, 0.333): 7.18 7.18 11.89 11.89 12.88 20.03

(−0.333, 0.000, −0.333): 8.00 8.00 12.18 13.60 13.60 17.90

(0.333, −0.333, −0.333): 9.10 11.76 12.48 13.01 15.66 15.97

Further known sources of error: the phonons' missing dipole–dipole term.
